# Tests for magnetic moments: RbMg2Tl4HgI10

The nominal charges in RbMg2Tl4HgI10 are Rb +1, Mg +2, Tl +1, Hg +1 and I -1.

Our DFT code, spin-polarised r²SCAN, polymorph F3 (state F3-1), seeded moments: parallel (some lines and columns)
Crystal: 36 atoms, lattice volume = 1404.277 Å³
Starting moments: Σ|m| = 36 μB on 36 of 36 sites
SCF iter   1: F=-284156.420085 eV  dr2=4.27e1  M=0.000 μB ∫|m|=1.551 μB
SCF iter   2: F=-284174.080491 eV  dr2=1.33e1  M=0.000 μB ∫|m|=1.225 μB
SCF iter   9: F=-284180.769131 eV  dr2=5.62e-5  M=0.000 μB ∫|m|=0.056 μB
SCF iter  16: F=-284180.769230 eV  dr2=4.18e-10  M=0.000 μB ∫|m|=0.000 μB
SCF converged after 16 iterations
Magnetization: 0.0000 μB (271.0000 up, 271.0000 down)
Absolute magnetization: 0.0001 μB (∫|ρ↑−ρ↓|, with the PAW one-centre terms)
E sigma→0 (E₀):  -284180.769230 eV

Our DFT code, spin-polarised r²SCAN, polymorph F3 (state F3-1), seeded moments: opposed 1 (some lines and columns)
Crystal: 36 atoms, lattice volume = 1404.277 Å³
Starting moments: Σ|m| = 36 μB on 36 of 36 sites
SCF iter   1: F=-284155.796023 eV  dr2=4.32e1  M=0.000 μB ∫|m|=2.413 μB
SCF iter   2: F=-284174.069445 eV  dr2=1.32e1  M=0.000 μB ∫|m|=1.819 μB
SCF iter   9: F=-284180.768771 eV  dr2=5.72e-5  M=0.000 μB ∫|m|=0.118 μB
SCF iter  17: F=-284180.769230 eV  dr2=1.00e-10  M=0.000 μB ∫|m|=0.000 μB
SCF converged after 17 iterations
Magnetization: 0.0000 μB (271.0000 up, 271.0000 down)
Absolute magnetization: 0.0000 μB (∫|ρ↑−ρ↓|, with the PAW one-centre terms)
E sigma→0 (E₀):  -284180.769230 eV

Our DFT code, spin-polarised r²SCAN, polymorph F3 (state F3-1), seeded moments: opposed 2 (some lines and columns)
Crystal: 36 atoms, lattice volume = 1404.277 Å³
Starting moments: Σ|m| = 36 μB on 36 of 36 sites
SCF iter   1: F=-284155.885393 eV  dr2=4.31e1  M=0.000 μB ∫|m|=2.165 μB
SCF iter   2: F=-284174.055288 eV  dr2=1.32e1  M=0.000 μB ∫|m|=1.674 μB
SCF iter   9: F=-284180.768830 eV  dr2=6.17e-5  M=0.000 μB ∫|m|=0.107 μB
SCF iter  17: F=-284180.769230 eV  dr2=1.34e-10  M=0.000 μB ∫|m|=0.000 μB
SCF converged after 17 iterations
Magnetization: 0.0000 μB (271.0000 up, 271.0000 down)
Absolute magnetization: 0.0000 μB (∫|ρ↑−ρ↓|, with the PAW one-centre terms)
E sigma→0 (E₀):  -284180.769230 eV

Our DFT code, spin-polarised r²SCAN, polymorph S118, seeded moments: parallel (some lines and columns)
Crystal: 36 atoms, lattice volume = 1428.544 Å³
Starting moments: Σ|m| = 36 μB on 36 of 36 sites
SCF iter   1: F=-284161.410768 eV  dr2=3.66e1  M=0.000 μB ∫|m|=1.540 μB
SCF iter   2: F=-284174.550157 eV  dr2=1.27e1  M=0.000 μB ∫|m|=1.225 μB
SCF iter   9: F=-284180.811284 eV  dr2=3.87e-5  M=0.000 μB ∫|m|=0.059 μB
SCF iter  16: F=-284180.811392 eV  dr2=2.72e-10  M=0.000 μB ∫|m|=0.000 μB
SCF converged after 16 iterations
Magnetization: 0.0000 μB (271.0000 up, 271.0000 down)
Absolute magnetization: 0.0000 μB (∫|ρ↑−ρ↓|, with the PAW one-centre terms)
E sigma→0 (E₀):  -284180.811392 eV

Our DFT code, spin-polarised r²SCAN, polymorph S118, seeded moments: opposed 1 (some lines and columns)
Crystal: 36 atoms, lattice volume = 1428.544 Å³
Starting moments: Σ|m| = 36 μB on 36 of 36 sites
SCF iter   1: F=-284160.902703 eV  dr2=3.70e1  M=0.000 μB ∫|m|=2.402 μB
SCF iter   2: F=-284174.561074 eV  dr2=1.26e1  M=0.000 μB ∫|m|=1.826 μB
SCF iter   9: F=-284180.810978 eV  dr2=3.43e-5  M=0.000 μB ∫|m|=0.114 μB
SCF iter  17: F=-284180.811392 eV  dr2=1.97e-10  M=0.000 μB ∫|m|=0.000 μB
SCF converged after 17 iterations
Magnetization: 0.0000 μB (271.0000 up, 271.0000 down)
Absolute magnetization: 0.0000 μB (∫|ρ↑−ρ↓|, with the PAW one-centre terms)
E sigma→0 (E₀):  -284180.811392 eV

Our DFT code, spin-polarised r²SCAN, polymorph S118, seeded moments: opposed 2 (some lines and columns)
Crystal: 36 atoms, lattice volume = 1428.544 Å³
Starting moments: Σ|m| = 36 μB on 36 of 36 sites
SCF iter   1: F=-284160.946999 eV  dr2=3.69e1  M=0.000 μB ∫|m|=2.191 μB
SCF iter   2: F=-284174.597412 eV  dr2=1.26e1  M=0.000 μB ∫|m|=1.669 μB
SCF iter   9: F=-284180.811046 eV  dr2=3.26e-5  M=0.000 μB ∫|m|=0.103 μB
SCF iter  17: F=-284180.811392 eV  dr2=1.78e-10  M=0.000 μB ∫|m|=0.000 μB
SCF converged after 17 iterations
Magnetization: 0.0000 μB (271.0000 up, 271.0000 down)
Absolute magnetization: 0.0000 μB (∫|ρ↑−ρ↓|, with the PAW one-centre terms)
E sigma→0 (E₀):  -284180.811392 eV

Our DFT code, spin-polarised r²SCAN, polymorph S14 (state F2-1), seeded moments: parallel (some lines and columns)
Crystal: 36 atoms, lattice volume = 1376.639 Å³
Starting moments: Σ|m| = 36 μB on 36 of 36 sites
SCF iter   1: F=-284074.567948 eV  dr2=1.29e2  M=3.379 μB ∫|m|=3.920 μB
SCF iter   2: F=-284172.255685 eV  dr2=1.51e1  M=0.000 μB ∫|m|=1.272 μB
SCF iter   9: F=-284180.558665 eV  dr2=4.24e-4  M=0.000 μB ∫|m|=0.057 μB
SCF iter  17: F=-284180.558643 eV  dr2=7.65e-10  M=0.000 μB ∫|m|=0.000 μB
SCF converged after 17 iterations
Magnetization: 0.0000 μB (271.0000 up, 271.0000 down)
Absolute magnetization: 0.0000 μB (∫|ρ↑−ρ↓|, with the PAW one-centre terms)
E sigma→0 (E₀):  -284180.558643 eV

Our DFT code, spin-polarised r²SCAN, polymorph S14 (state F2-1), seeded moments: opposed 1 (some lines and columns)
Crystal: 36 atoms, lattice volume = 1376.639 Å³
Starting moments: Σ|m| = 36 μB on 36 of 36 sites
SCF iter   1: F=-284073.835169 eV  dr2=1.29e2  M=0.974 μB ∫|m|=3.562 μB
SCF iter   2: F=-284160.287808 eV  dr2=3.10e1  M=0.000 μB ∫|m|=1.911 μB
SCF iter  10: F=-284180.558485 eV  dr2=8.49e-4  M=0.000 μB ∫|m|=0.085 μB
SCF iter  18: F=-284180.558643 eV  dr2=1.85e-9  M=0.000 μB ∫|m|=0.000 μB
SCF converged after 18 iterations
Magnetization: 0.0000 μB (271.0000 up, 271.0000 down)
Absolute magnetization: 0.0002 μB (∫|ρ↑−ρ↓|, with the PAW one-centre terms)
E sigma→0 (E₀):  -284180.558643 eV

Our DFT code, spin-polarised r²SCAN, polymorph S14 (state F2-1), seeded moments: opposed 2 (some lines and columns)
Crystal: 36 atoms, lattice volume = 1376.639 Å³
Starting moments: Σ|m| = 36 μB on 36 of 36 sites
SCF iter   1: F=-284081.523409 eV  dr2=1.22e2  M=1.723 μB ∫|m|=3.594 μB
SCF iter   2: F=-284172.865188 eV  dr2=1.43e1  M=0.000 μB ∫|m|=1.816 μB
SCF iter  10: F=-284180.558424 eV  dr2=4.37e-5  M=0.000 μB ∫|m|=0.082 μB
SCF iter  18: F=-284180.558643 eV  dr2=1.22e-10  M=0.000 μB ∫|m|=0.000 μB
SCF converged after 18 iterations
Magnetization: 0.0000 μB (271.0000 up, 271.0000 down)
Absolute magnetization: 0.0000 μB (∫|ρ↑−ρ↓|, with the PAW one-centre terms)
E sigma→0 (E₀):  -284180.558643 eV

Our DFT code, spin-polarised r²SCAN, polymorph S253, seeded moments: parallel (some lines and columns)
Crystal: 36 atoms, lattice volume = 1426.192 Å³
Starting moments: Σ|m| = 36 μB on 36 of 36 sites
SCF iter   1: F=-284162.556864 eV  dr2=3.48e1  M=0.000 μB ∫|m|=1.554 μB
SCF iter   2: F=-284174.804614 eV  dr2=1.22e1  M=0.000 μB ∫|m|=1.222 μB
SCF iter   9: F=-284180.641709 eV  dr2=5.37e-5  M=0.000 μB ∫|m|=0.058 μB
SCF iter  16: F=-284180.641814 eV  dr2=3.48e-10  M=0.000 μB ∫|m|=0.000 μB
SCF converged after 16 iterations
Magnetization: 0.0000 μB (271.0000 up, 271.0000 down)
Absolute magnetization: 0.0001 μB (∫|ρ↑−ρ↓|, with the PAW one-centre terms)
E sigma→0 (E₀):  -284180.641814 eV

Our DFT code, spin-polarised r²SCAN, polymorph S253, seeded moments: opposed 1 (some lines and columns)
Crystal: 36 atoms, lattice volume = 1426.192 Å³
Starting moments: Σ|m| = 36 μB on 36 of 36 sites
SCF iter   1: F=-284162.044170 eV  dr2=3.51e1  M=0.000 μB ∫|m|=2.440 μB
SCF iter   2: F=-284174.794940 eV  dr2=1.21e1  M=0.000 μB ∫|m|=1.884 μB
SCF iter   9: F=-284180.641317 eV  dr2=4.74e-5  M=0.000 μB ∫|m|=0.125 μB
SCF iter  17: F=-284180.641814 eV  dr2=1.89e-10  M=0.000 μB ∫|m|=0.000 μB
SCF converged after 17 iterations
Magnetization: 0.0000 μB (271.0000 up, 271.0000 down)
Absolute magnetization: 0.0000 μB (∫|ρ↑−ρ↓|, with the PAW one-centre terms)
E sigma→0 (E₀):  -284180.641814 eV

Our DFT code, spin-polarised r²SCAN, polymorph S253, seeded moments: opposed 2 (some lines and columns)
Crystal: 36 atoms, lattice volume = 1426.192 Å³
Starting moments: Σ|m| = 36 μB on 36 of 36 sites
SCF iter   1: F=-284162.084412 eV  dr2=3.51e1  M=0.000 μB ∫|m|=2.133 μB
SCF iter   2: F=-284174.739914 eV  dr2=1.21e1  M=0.000 μB ∫|m|=1.661 μB
SCF iter   9: F=-284180.641418 eV  dr2=4.74e-5  M=0.000 μB ∫|m|=0.108 μB
SCF iter  17: F=-284180.641814 eV  dr2=1.66e-10  M=0.000 μB ∫|m|=0.000 μB
SCF converged after 17 iterations
Magnetization: 0.0000 μB (271.0000 up, 271.0000 down)
Absolute magnetization: 0.0001 μB (∫|ρ↑−ρ↓|, with the PAW one-centre terms)
E sigma→0 (E₀):  -284180.641814 eV

Our DFT code, spin-polarised r²SCAN, polymorph S27, seeded moments: parallel (some lines and columns)
Crystal: 36 atoms, lattice volume = 1419.266 Å³
Starting moments: Σ|m| = 36 μB on 36 of 36 sites
SCF iter   1: F=-284154.526581 eV  dr2=4.50e1  M=0.000 μB ∫|m|=1.545 μB
SCF iter   2: F=-284174.172982 eV  dr2=1.32e1  M=0.000 μB ∫|m|=1.225 μB
SCF iter   9: F=-284180.894485 eV  dr2=5.29e-5  M=0.000 μB ∫|m|=0.057 μB
SCF iter  16: F=-284180.894586 eV  dr2=7.34e-10  M=0.000 μB ∫|m|=0.000 μB
SCF converged after 16 iterations
Magnetization: 0.0000 μB (271.0000 up, 271.0000 down)
Absolute magnetization: 0.0001 μB (∫|ρ↑−ρ↓|, with the PAW one-centre terms)
E sigma→0 (E₀):  -284180.894586 eV

Our DFT code, spin-polarised r²SCAN, polymorph S27, seeded moments: opposed 1 (some lines and columns)
Crystal: 36 atoms, lattice volume = 1419.266 Å³
Starting moments: Σ|m| = 36 μB on 36 of 36 sites
SCF iter   1: F=-284153.903680 eV  dr2=4.54e1  M=0.000 μB ∫|m|=2.420 μB
SCF iter   2: F=-284174.153465 eV  dr2=1.31e1  M=0.000 μB ∫|m|=1.814 μB
SCF iter   9: F=-284180.894146 eV  dr2=4.18e-5  M=0.000 μB ∫|m|=0.117 μB
SCF iter  16: F=-284180.894586 eV  dr2=1.35e-9  M=0.000 μB ∫|m|=0.000 μB
SCF converged after 16 iterations
Magnetization: 0.0000 μB (271.0000 up, 271.0000 down)
Absolute magnetization: 0.0001 μB (∫|ρ↑−ρ↓|, with the PAW one-centre terms)
E sigma→0 (E₀):  -284180.894586 eV

Our DFT code, spin-polarised r²SCAN, polymorph S27, seeded moments: opposed 2 (some lines and columns)
Crystal: 36 atoms, lattice volume = 1419.266 Å³
Starting moments: Σ|m| = 36 μB on 36 of 36 sites
SCF iter   1: F=-284153.942725 eV  dr2=4.54e1  M=0.000 μB ∫|m|=2.265 μB
SCF iter   2: F=-284174.175139 eV  dr2=1.31e1  M=0.000 μB ∫|m|=1.701 μB
SCF iter   9: F=-284180.894193 eV  dr2=4.91e-5  M=0.000 μB ∫|m|=0.108 μB
SCF iter  16: F=-284180.894586 eV  dr2=1.48e-9  M=0.000 μB ∫|m|=0.000 μB
SCF converged after 16 iterations
Magnetization: 0.0000 μB (271.0000 up, 271.0000 down)
Absolute magnetization: 0.0001 μB (∫|ρ↑−ρ↓|, with the PAW one-centre terms)
E sigma→0 (E₀):  -284180.894586 eV

Our DFT code, spin-polarised r²SCAN, polymorph S33, seeded moments: parallel (some lines and columns)
Crystal: 36 atoms, lattice volume = 1366.684 Å³
Starting moments: Σ|m| = 36 μB on 36 of 36 sites
SCF iter   1: F=-284098.875030 eV  dr2=1.04e2  M=2.528 μB ∫|m|=3.168 μB
SCF iter   2: F=-284173.665335 eV  dr2=1.32e1  M=0.000 μB ∫|m|=1.257 μB
SCF iter   9: F=-284180.427638 eV  dr2=4.30e-4  M=0.000 μB ∫|m|=0.057 μB
SCF iter  17: F=-284180.427964 eV  dr2=9.30e-10  M=0.000 μB ∫|m|=0.000 μB
SCF converged after 17 iterations
Magnetization: 0.0000 μB (271.0000 up, 271.0000 down)
Absolute magnetization: 0.0000 μB (∫|ρ↑−ρ↓|, with the PAW one-centre terms)
E sigma→0 (E₀):  -284180.427964 eV

Our DFT code, spin-polarised r²SCAN, polymorph S33, seeded moments: opposed 1 (some lines and columns)
Crystal: 36 atoms, lattice volume = 1366.684 Å³
Starting moments: Σ|m| = 36 μB on 36 of 36 sites
SCF iter   1: F=-284081.310652 eV  dr2=1.21e2  M=-0.020 μB ∫|m|=2.816 μB
SCF iter   2: F=-284172.079666 eV  dr2=1.50e1  M=0.000 μB ∫|m|=1.885 μB
SCF iter  10: F=-284180.427705 eV  dr2=6.11e-5  M=0.000 μB ∫|m|=0.089 μB
SCF iter  18: F=-284180.427964 eV  dr2=1.57e-10  M=0.000 μB ∫|m|=0.000 μB
SCF converged after 18 iterations
Magnetization: 0.0000 μB (271.0000 up, 271.0000 down)
Absolute magnetization: 0.0001 μB (∫|ρ↑−ρ↓|, with the PAW one-centre terms)
E sigma→0 (E₀):  -284180.427964 eV

Our DFT code, spin-polarised r²SCAN, polymorph S33, seeded moments: opposed 2 (some lines and columns)
Crystal: 36 atoms, lattice volume = 1366.684 Å³
Starting moments: Σ|m| = 36 μB on 36 of 36 sites
SCF iter   1: F=-284080.022491 eV  dr2=1.23e2  M=0.035 μB ∫|m|=2.656 μB
SCF iter   2: F=-284171.996172 eV  dr2=1.51e1  M=0.000 μB ∫|m|=1.723 μB
SCF iter  10: F=-284180.427785 eV  dr2=5.87e-5  M=0.000 μB ∫|m|=0.072 μB
SCF iter  18: F=-284180.427964 eV  dr2=1.41e-10  M=0.000 μB ∫|m|=0.000 μB
SCF converged after 18 iterations
Magnetization: 0.0000 μB (271.0000 up, 271.0000 down)
Absolute magnetization: 0.0001 μB (∫|ρ↑−ρ↓|, with the PAW one-centre terms)
E sigma→0 (E₀):  -284180.427964 eV

Our DFT code, spin-polarised r²SCAN, polymorph S378, seeded moments: parallel (some lines and columns)
Crystal: 36 atoms, lattice volume = 1430.758 Å³
Starting moments: Σ|m| = 36 μB on 36 of 36 sites
SCF iter   1: F=-284161.422567 eV  dr2=3.61e1  M=0.000 μB ∫|m|=1.555 μB
SCF iter   2: F=-284174.657470 eV  dr2=1.23e1  M=0.000 μB ∫|m|=1.224 μB
SCF iter   9: F=-284180.581508 eV  dr2=6.59e-5  M=0.000 μB ∫|m|=0.061 μB
SCF iter  16: F=-284180.581629 eV  dr2=4.99e-10  M=0.000 μB ∫|m|=0.000 μB
SCF converged after 16 iterations
Magnetization: 0.0000 μB (271.0000 up, 271.0000 down)
Absolute magnetization: 0.0001 μB (∫|ρ↑−ρ↓|, with the PAW one-centre terms)
E sigma→0 (E₀):  -284180.581629 eV

Our DFT code, spin-polarised r²SCAN, polymorph S378, seeded moments: opposed 1 (some lines and columns)
Crystal: 36 atoms, lattice volume = 1430.758 Å³
Starting moments: Σ|m| = 36 μB on 36 of 36 sites
SCF iter   1: F=-284160.924871 eV  dr2=3.65e1  M=0.000 μB ∫|m|=2.300 μB
SCF iter   2: F=-284174.574790 eV  dr2=1.22e1  M=0.000 μB ∫|m|=1.786 μB
SCF iter   9: F=-284180.581177 eV  dr2=5.44e-5  M=0.000 μB ∫|m|=0.117 μB
SCF iter  17: F=-284180.581629 eV  dr2=2.09e-10  M=0.000 μB ∫|m|=0.000 μB
SCF converged after 17 iterations
Magnetization: 0.0000 μB (271.0000 up, 271.0000 down)
Absolute magnetization: 0.0001 μB (∫|ρ↑−ρ↓|, with the PAW one-centre terms)
E sigma→0 (E₀):  -284180.581629 eV

Our DFT code, spin-polarised r²SCAN, polymorph S378, seeded moments: opposed 2 (some lines and columns)
Crystal: 36 atoms, lattice volume = 1430.758 Å³
Starting moments: Σ|m| = 36 μB on 36 of 36 sites
SCF iter   1: F=-284160.941011 eV  dr2=3.65e1  M=0.000 μB ∫|m|=2.203 μB
SCF iter   2: F=-284174.616530 eV  dr2=1.22e1  M=0.000 μB ∫|m|=1.711 μB
SCF iter   9: F=-284180.581204 eV  dr2=4.25e-5  M=0.000 μB ∫|m|=0.114 μB
SCF iter  17: F=-284180.581629 eV  dr2=1.70e-10  M=0.000 μB ∫|m|=0.000 μB
SCF converged after 17 iterations
Magnetization: 0.0000 μB (271.0000 up, 271.0000 down)
Absolute magnetization: 0.0000 μB (∫|ρ↑−ρ↓|, with the PAW one-centre terms)
E sigma→0 (E₀):  -284180.581629 eV

Our DFT code, spin-polarised r²SCAN, polymorph S48, seeded moments: parallel (some lines and columns)
Crystal: 36 atoms, lattice volume = 1372.436 Å³
Starting moments: Σ|m| = 36 μB on 36 of 36 sites
SCF iter   1: F=-284090.371612 eV  dr2=1.13e2  M=2.708 μB ∫|m|=3.318 μB
SCF iter   2: F=-284173.196085 eV  dr2=1.38e1  M=0.000 μB ∫|m|=1.252 μB
SCF iter   9: F=-284180.423709 eV  dr2=3.97e-4  M=0.000 μB ∫|m|=0.056 μB
SCF iter  17: F=-284180.423916 eV  dr2=8.56e-10  M=0.000 μB ∫|m|=0.000 μB
SCF converged after 17 iterations
Magnetization: 0.0000 μB (271.0000 up, 271.0000 down)
Absolute magnetization: 0.0000 μB (∫|ρ↑−ρ↓|, with the PAW one-centre terms)
E sigma→0 (E₀):  -284180.423916 eV

Our DFT code, spin-polarised r²SCAN, polymorph S48, seeded moments: opposed 1 (some lines and columns)
Crystal: 36 atoms, lattice volume = 1372.436 Å³
Starting moments: Σ|m| = 36 μB on 36 of 36 sites
SCF iter   1: F=-284079.001018 eV  dr2=1.24e2  M=0.671 μB ∫|m|=3.398 μB
SCF iter   2: F=-284162.614919 eV  dr2=2.76e1  M=0.000 μB ∫|m|=2.013 μB
SCF iter  10: F=-284180.423525 eV  dr2=3.92e-4  M=0.000 μB ∫|m|=0.084 μB
SCF iter  18: F=-284180.423916 eV  dr2=8.81e-10  M=0.000 μB ∫|m|=0.000 μB
SCF converged after 18 iterations
Magnetization: 0.0000 μB (271.0000 up, 271.0000 down)
Absolute magnetization: 0.0001 μB (∫|ρ↑−ρ↓|, with the PAW one-centre terms)
E sigma→0 (E₀):  -284180.423916 eV

Our DFT code, spin-polarised r²SCAN, polymorph S48, seeded moments: opposed 2 (some lines and columns)
Crystal: 36 atoms, lattice volume = 1372.436 Å³
Starting moments: Σ|m| = 36 μB on 36 of 36 sites
SCF iter   1: F=-284080.031992 eV  dr2=1.23e2  M=-0.727 μB ∫|m|=2.904 μB
SCF iter   2: F=-284162.604080 eV  dr2=2.77e1  M=0.000 μB ∫|m|=1.807 μB
SCF iter  10: F=-284180.423550 eV  dr2=4.19e-4  M=0.000 μB ∫|m|=0.075 μB
SCF iter  18: F=-284180.423916 eV  dr2=8.07e-10  M=0.000 μB ∫|m|=0.000 μB
SCF converged after 18 iterations
Magnetization: 0.0000 μB (271.0000 up, 271.0000 down)
Absolute magnetization: 0.0001 μB (∫|ρ↑−ρ↓|, with the PAW one-centre terms)
E sigma→0 (E₀):  -284180.423916 eV

Our DFT code, spin-polarised r²SCAN, polymorph S639, seeded moments: parallel (some lines and columns)
Crystal: 36 atoms, lattice volume = 1452.963 Å³
Starting moments: Σ|m| = 36 μB on 36 of 36 sites
SCF iter   1: F=-284159.922176 eV  dr2=3.78e1  M=0.000 μB ∫|m|=1.553 μB
SCF iter   2: F=-284174.151080 eV  dr2=1.26e1  M=0.000 μB ∫|m|=1.233 μB
SCF iter   9: F=-284180.414643 eV  dr2=3.41e-5  M=0.000 μB ∫|m|=0.056 μB
SCF iter  16: F=-284180.414736 eV  dr2=4.50e-10  M=0.000 μB ∫|m|=0.000 μB
SCF converged after 16 iterations
Magnetization: 0.0000 μB (271.0000 up, 271.0000 down)
Absolute magnetization: 0.0000 μB (∫|ρ↑−ρ↓|, with the PAW one-centre terms)
E sigma→0 (E₀):  -284180.414736 eV

Our DFT code, spin-polarised r²SCAN, polymorph S639, seeded moments: opposed 1 (some lines and columns)
Crystal: 36 atoms, lattice volume = 1452.963 Å³
Starting moments: Σ|m| = 36 μB on 36 of 36 sites
SCF iter   1: F=-284159.441859 eV  dr2=3.82e1  M=0.000 μB ∫|m|=2.352 μB
SCF iter   2: F=-284174.184083 eV  dr2=1.25e1  M=0.000 μB ∫|m|=1.810 μB
SCF iter   9: F=-284180.414280 eV  dr2=4.47e-5  M=0.000 μB ∫|m|=0.118 μB
SCF iter  17: F=-284180.414736 eV  dr2=2.62e-10  M=0.000 μB ∫|m|=0.000 μB
SCF converged after 17 iterations
Magnetization: 0.0000 μB (271.0000 up, 271.0000 down)
Absolute magnetization: 0.0000 μB (∫|ρ↑−ρ↓|, with the PAW one-centre terms)
E sigma→0 (E₀):  -284180.414736 eV

Our DFT code, spin-polarised r²SCAN, polymorph S639, seeded moments: opposed 2 (some lines and columns)
Crystal: 36 atoms, lattice volume = 1452.963 Å³
Starting moments: Σ|m| = 36 μB on 36 of 36 sites
SCF iter   1: F=-284159.459514 eV  dr2=3.82e1  M=0.000 μB ∫|m|=2.213 μB
SCF iter   2: F=-284174.180320 eV  dr2=1.25e1  M=0.000 μB ∫|m|=1.692 μB
SCF iter   9: F=-284180.414371 eV  dr2=2.90e-5  M=0.000 μB ∫|m|=0.105 μB
SCF iter  17: F=-284180.414736 eV  dr2=1.78e-10  M=0.000 μB ∫|m|=0.000 μB
SCF converged after 17 iterations
Magnetization: 0.0000 μB (271.0000 up, 271.0000 down)
Absolute magnetization: 0.0000 μB (∫|ρ↑−ρ↓|, with the PAW one-centre terms)
E sigma→0 (E₀):  -284180.414736 eV

Our DFT code, spin-polarised r²SCAN, polymorph S65 (state S92), seeded moments: parallel (some lines and columns)
Crystal: 36 atoms, lattice volume = 1377.854 Å³
Starting moments: Σ|m| = 36 μB on 36 of 36 sites
SCF iter   1: F=-284104.535807 eV  dr2=9.69e1  M=2.015 μB ∫|m|=2.832 μB
SCF iter   2: F=-284164.074516 eV  dr2=2.62e1  M=0.000 μB ∫|m|=1.263 μB
SCF iter   9: F=-284180.499715 eV  dr2=2.74e-3  M=0.000 μB ∫|m|=0.061 μB
SCF iter  17: F=-284180.500009 eV  dr2=4.12e-9  M=0.000 μB ∫|m|=0.000 μB
SCF converged after 17 iterations
Magnetization: 0.0000 μB (271.0000 up, 271.0000 down)
Absolute magnetization: 0.0000 μB (∫|ρ↑−ρ↓|, with the PAW one-centre terms)
E sigma→0 (E₀):  -284180.500009 eV

Our DFT code, spin-polarised r²SCAN, polymorph S65 (state S92), seeded moments: opposed 1 (some lines and columns)
Crystal: 36 atoms, lattice volume = 1377.854 Å³
Starting moments: Σ|m| = 36 μB on 36 of 36 sites
SCF iter   1: F=-284097.191806 eV  dr2=1.04e2  M=1.491 μB ∫|m|=3.496 μB
SCF iter   2: F=-284173.145068 eV  dr2=1.39e1  M=0.000 μB ∫|m|=1.869 μB
SCF iter   9: F=-284180.499371 eV  dr2=2.29e-4  M=0.000 μB ∫|m|=0.128 μB
SCF iter  17: F=-284180.500009 eV  dr2=4.15e-10  M=0.000 μB ∫|m|=0.000 μB
SCF converged after 17 iterations
Magnetization: 0.0000 μB (271.0000 up, 271.0000 down)
Absolute magnetization: 0.0001 μB (∫|ρ↑−ρ↓|, with the PAW one-centre terms)
E sigma→0 (E₀):  -284180.500009 eV

Our DFT code, spin-polarised r²SCAN, polymorph S65 (state S92), seeded moments: opposed 2 (some lines and columns)
Crystal: 36 atoms, lattice volume = 1377.854 Å³
Starting moments: Σ|m| = 36 μB on 36 of 36 sites
SCF iter   1: F=-284099.371304 eV  dr2=1.02e2  M=-1.161 μB ∫|m|=3.322 μB
SCF iter   2: F=-284161.956232 eV  dr2=2.89e1  M=-0.000 μB ∫|m|=1.811 μB
SCF iter  10: F=-284180.499549 eV  dr2=3.74e-4  M=0.000 μB ∫|m|=0.097 μB
SCF iter  18: F=-284180.500009 eV  dr2=3.20e-10  M=0.000 μB ∫|m|=0.000 μB
SCF converged after 18 iterations
Magnetization: 0.0000 μB (271.0000 up, 271.0000 down)
Absolute magnetization: 0.0001 μB (∫|ρ↑−ρ↓|, with the PAW one-centre terms)
E sigma→0 (E₀):  -284180.500009 eV
